# Carrier masses: MgCu2Se3O8, polymorph S4

The nominal charges in MgCu2Se3O8 are Mg +2, Cu +1, Se +4 and O -2.

Band edges (VASP, r²SCAN without spin–orbit coupling; interpolated by BoltzTraP2)
| State | Share that it stands for at 300 K | k-points | Valence top (eV) | Conduction bottom (eV) | Gap (eV) | Fit's miss at held-out points (meV) |
| --- | --- | --- | --- | --- | --- | --- |
| S4 | 1.00 | 76 | 3.931 | 5.704 | 1.773 | 1.4 |

Effective masses at 300 K and a net doping of 10¹⁷ per cm³, in mₑ (BoltzTraP2; the conductivity mass is the harmonic mean of three perpendicular axes; k and [u v w], a lattice direction within 8°, refer to the cell that was run, which may be oblique and unlike the conventional one, and directions in round brackets are Cartesian in its frame; ± is the largest change with a tenth of the k-points left out)
| State | Carriers | Edge's character in the run that relaxed the cell | Edge at k | Valleys there, with spin | Band's width (eV) | Conductivity mass | Lightest | Heaviest | Density-of-states mass |
| --- | --- | --- | --- | --- | --- | --- | --- | --- | --- |
| S4 | holes | Cu d 82%, O p 11% | (0.5, 0.5, 0.5) | 2 | 0.04 | over 30 | 17 along [0 1 0] | over 30 along (0.97, 0.05, −0.23) | flat |
| S4 | electrons | Se p 47%, O p 36% | (0, 0, 0) | 2 | 0.25 | 3.29 ± 0.03 | 1.8 along [0 1 2] | 7.7 along [0 2 −1] | 3.6 |

The undoped crystal, with the gap for atoms at rest widened by 2.11 eV, as the dielectric-dependent hybrid of r²SCAN widens it
| State | T (K) | Gap (eV) | N_c (per cm³) | N_v (per cm³) | Carriers of each kind (per cm³) |
| --- | --- | --- | --- | --- | --- |
| S4 | 300 | 3.88 | 1.7×10²⁰ | 1.3×10²¹ | 1.1×10⁻¹² |
| S4 | 600 | 3.88 | 5.1×10²⁰ | 1.9×10²¹ | 48000 |
| S4 | 900 | 3.88 | 9.2×10²⁰ | 2.3×10²¹ | 1.9×10¹⁰ |

No mobility from the Boltzmann equation
For holes: The holes' conductivity mass is over 3 electron masses, so they would go only about an atomic spacing between collisions, and band transport doesn't describe them.
For electrons: The electrons' conductivity mass is over 3 electron masses, so they would go only about an atomic spacing between collisions, and band transport doesn't describe them.

Wall time and hardware
VASP, r²SCAN, the density and the bands at 76 k-points, with their fit; 56 atoms; 4057 s on 16 CPUs (AMD EPYC)
BoltzTraP2, four fits of the bands with their transport sums; 56 atoms; 19 s on 4 CPUs (AMD EPYC)
BoltzTraP2, one fit with the sums for the Hall factor; 56 atoms; 12 s on 16 CPUs (AMD EPYC)
